# The study of a defect in HSE06 for S2: LiAgH2O2

Its self-consistent runs, the preliminary ones and those for corrections included. Energies and band edges depend on the cutoff and k-points, and different programs and functionals share no zero. A gap that is reported also takes in k-points off these meshes
| Program | Functional | Cutoff (eV) | Cell | Å³/atom | k-points | Energy (eV) | Band edges on its mesh (eV) | Pressure (GPa) | Largest force (eV/Å) |
| --- | --- | --- | --- | --- | --- | --- | --- | --- | --- |
| Our DFT code | r2scan+rvv10 | 500 | Li4Ag4O8H8 | 9.223 | 18 | −35909.15828 | 6.1913 8.2021 | −0.217 | 0.0415 |
| Our DFT code | r2scan+rvv10 | 500 | Li4Ag4O8H8 | 9.197 | 18 | −35909.16143 | 6.2379 8.2318 | −0.001 | 0.0038 |
| Our DFT code | r2scan+rvv10 | 500 | Li4Ag4O8H8 | 9.197 | 63 | −35909.16136 | 6.2379 8.2318 | −0.001 | 0.0037 |
| Our DFT code | r2scan (the frozen core as stored) | 500 | Li4Ag4O8H8 | 9.197 | 18 | −35919.15344 | 6.2464 8.2759 | 1.050 | 0.0672 |
| Our DFT code | r2scan (the frozen core as stored) | 500 | Li4Ag4O8H8 | 9.197 | 63 | −35919.15337 | 6.2464 8.2759 | 1.050 | 0.0672 |
| Our DFT code | r2scan (the frozen core as stored) | 500 | Li4Ag4O8H8 | 9.197 | 63 | −35919.15337 | 6.2464 8.2759 |  |  |
| Our DFT code | hse06 (the frozen core as stored) | 500 | Li4Ag4O8H8 | 9.197 | 20 | −35864.85644 | 5.5719 8.6031 |  |  |
| Our DFT code | r2scan (the frozen core as stored) | 500 | Li4Ag4O8H8 | 9.197 | 32 | −35919.15339 | 6.2695 8.2759 | 1.050 | 0.0672 |
| VASP | r2scan | 420 | Li4Ag4O8H8 | 9.197 | 32 | −197.79919 |  | −0.850 | 0.1471 |
| VASP | r2scan+rvv10 | 420 | Li4Ag4O8H8 | 9.197 | 32 | −194.53557 |  | −1.871 | 0.2107 |
| Our DFT code | r2scan | 500 | Li4Ag4O8H8 | 9.197 | 18 | −35919.14747 | 6.2494 8.2782 | 1.071 | 0.0638 |
| Our DFT code | r2scan | 500 | Li4Ag4O8H8 | 9.197 | 63 | −35919.14739 | 6.2494 8.2782 | 1.071 | 0.0637 |
| Our DFT code | r2scan | 500 | Li4Ag4O8H8 | 9.197 | 18 | −35919.14747 | 6.2494 8.2782 |  |  |
| Our DFT code | r2scan | 500 | Li4Ag4O8H8 | 9.197 | 26 | −35919.14732 | 6.2494 8.2782 |  |  |

Its other runs
| Program | Run | Functional | Cutoff or basis | Atoms | k-mesh | Charge | Energy (eV) | Levels round the gap (eV) |
| --- | --- | --- | --- | --- | --- | --- | --- | --- |
| VASP | supercell | pbesol | 420 eV | 96 | one point |  | −461.46483 | 2.500 2.527 4.775 5.022 |
| VASP | supercell | pbesol | 420 eV | 97 | one point | +1 | −466.23713 | 2.723 2.753 4.811 5.073 |
| VASP | supercell | pbesol | 420 eV | 97 | one point | +1 | −465.29414 | 2.764 2.820 4.857 5.187 |
| VASP | supercell | pbesol | 420 eV | 97 | one point | +3 | −471.68133 | 2.455 2.673 2.704 4.867 |
| VASP | supercell | pbesol | 420 eV | 97 | one point | +3 | −470.75020 | 2.528 2.682 2.848 4.903 |
| VASP | supercell | pbesol | 420 eV | 97 | one point | -1 | −457.73695 | 2.684 3.864 4.813 5.083 |
| VASP | supercell | pbesol | 420 eV | 97 | one point | -1 | −457.67629 | 2.678 3.956 4.812 5.117 |
| VASP | supercell | pbesol | 420 eV | 97 | one point |  | −461.65635 | 2.731 4.186 4.907 5.150; 2.666 2.765 4.344 4.941 |
| VASP | supercell | pbesol | 420 eV | 97 | one point |  | −461.71253 | 2.696 3.937 4.844 5.144; 2.652 2.714 4.096 4.885 |
| VASP | supercell | pbesol | 420 eV | 97 | one point | +2 | −468.98346 | 2.675 2.689 4.824 5.084; 2.505 2.722 2.743 4.853 |
| VASP | supercell | r2scan+rvv10 | 420 eV | 96 | one point |  | −777.98411 | 2.206 2.243 4.844 5.083 |
| VASP | supercell | r2scan+rvv10 | 420 eV | 97 | one point | +1 | −800.45711 | 2.444 2.481 4.869 5.144 |
| VASP | supercell | r2scan+rvv10 | 420 eV | 97 | one point | -1 | −791.90319 | 2.414 3.795 4.854 5.136 |
| VASP | supercell | r2scan+rvv10 | 420 eV | 97 | one point |  | −795.89024 | 2.423 3.830 4.864 5.187; 2.368 2.451 4.124 4.933 |
